# A shear to the peak of the stress for S3: Na4Li4In5Cu5P6

Its self-consistent runs, the preliminary ones and those for corrections included. Energies and band edges depend on the cutoff and k-points, and different programs and functionals share no zero
| Program | Functional | Cutoff (eV) | Cell | Å³/atom | k-points | Energy (eV) | Pressure (GPa) | Largest force (eV/Å) |
| --- | --- | --- | --- | --- | --- | --- | --- | --- |
| Our DFT code | r2scan+rvv10 | 500 | Na8Li8Cu10In10P12 | 18.363 | 28 | −145069.48183 | 0.002 | 0.0043 |
| Our DFT code | r2scan+rvv10 | 500 | Na8Li8Cu10In10P12 | 18.363 | 52 | −145069.48141 | 0.003 | 0.0112 |
| Our DFT code | r2scan+rvv10 | 500 | Na8Li8Cu10In10P12 | 18.363 | 50 | −145069.46867 | 0.013 | 0.0005 |
| Our DFT code | r2scan+rvv10 | 500 | Na8Li8Cu10In10P12 | 18.546 | 50 | −145069.44319 | −0.537 | 0.0015 |
| Our DFT code | r2scan+rvv10 | 500 | Na8Li8Cu10In10P12 | 18.546 | 50 | −145069.44483 | −0.449 | 0.0014 |
| Our DFT code | r2scan+rvv10 | 500 | Na8Li8Cu10In10P12 | 18.546 | 50 | −145069.44601 | −0.455 | 0.0012 |
| Our DFT code | r2scan+rvv10 | 500 | Na8Li8Cu10In10P12 | 18.363 | 50 | −145069.45813 | 0.003 | 0.0006 |
| Our DFT code | r2scan+rvv10 | 500 | Na8Li8Cu10In10P12 | 18.363 | 50 | −145069.46024 | 0.025 | 0.0012 |
| Our DFT code | r2scan+rvv10 | 500 | Na8Li8Cu10In10P12 | 18.365 | 50 | −145069.46921 | −0.001 | 0.0015 |
| Our DFT code | r2scan+rvv10 | 500 | Na8Li8Cu10In10P12 | 18.371 | 50 | −145069.28491 | 0.032 | 0.0023 |
| Our DFT code | r2scan+rvv10 | 500 | Na8Li8Cu10In10P12 | 18.394 | 50 | −145069.28873 | −0.008 | 0.0018 |
| Our DFT code | r2scan+rvv10 | 500 | Na8Li8Cu10In10P12 | 18.434 | 50 | −145068.72259 | 0.086 | 0.0014 |
| Our DFT code | r2scan+rvv10 | 500 | Na8Li8Cu10In10P12 | 18.467 | 50 | −145068.72366 | −0.002 | 0.0010 |
| Our DFT code | r2scan+rvv10 | 500 | Na8Li8Cu10In10P12 | 18.539 | 50 | −145067.81453 | 0.087 | 0.0007 |
| Our DFT code | r2scan+rvv10 | 500 | Na8Li8Cu10In10P12 | 18.572 | 50 | −145067.81538 | 0.003 | 0.0006 |
| Our DFT code | r2scan+rvv10 | 500 | Na8Li8Cu10In10P12 | 18.678 | 50 | −145066.63806 | −0.179 | 0.0020 |
| Our DFT code | r2scan+rvv10 | 500 | Na8Li8Cu10In10P12 | 18.615 | 50 | −145066.63757 | −0.014 | 0.0025 |
| Our DFT code | r2scan+rvv10 | 500 | Na8Li8Cu10In10P12 | 18.607 | 50 | −145066.63739 | 0.007 | 0.0020 |
| Our DFT code | r2scan+rvv10 | 500 | Na8Li8Cu10In10P12 | 18.641 | 50 | −145069.26954 | −0.574 | 0.0052 |
| Our DFT code | r2scan+rvv10 | 500 | Na8Li8Cu10In10P12 | 18.529 | 50 | −145069.42941 | −0.385 | 0.0024 |
| Our DFT code | r2scan+rvv10 | 500 | Na8Li8Cu10In10P12 | 18.326 | 50 | −145069.45586 | 0.096 | 0.0059 |
| Our DFT code | r2scan+rvv10 | 500 | Na8Li8Cu10In10P12 | 18.363 | 50 | −145069.45672 | 0.001 | 0.0022 |
| Our DFT code | r2scan+rvv10 | 500 | Na8Li8Cu10In10P12 | 18.363 | 50 | −145069.45671 | 0.000 | 0.0025 |
| Our DFT code | r2scan+rvv10 | 500 | Na8Li8Cu10In10P12 | 18.589 | 50 | −145067.24258 | 0.113 | 0.0031 |
| Our DFT code | r2scan+rvv10 | 500 | Na8Li8Cu10In10P12 | 18.630 | 50 | −145067.24882 | 0.006 | 0.0070 |
| Our DFT code | r2scan+rvv10 | 500 | Na8Li8Cu10In10P12 | 18.624 | 50 | −145069.19773 | −0.519 | 0.0066 |
| Our DFT code | r2scan+rvv10 | 500 | Na8Li8Cu10In10P12 | 18.512 | 50 | −145069.32470 | −0.325 | 0.0042 |
| Our DFT code | r2scan+rvv10 | 500 | Na8Li8Cu10In10P12 | 18.345 | 50 | −145069.33903 | 0.075 | 0.0059 |
| Our DFT code | r2scan+rvv10 | 500 | Na8Li8Cu10In10P12 | 18.373 | 50 | −145069.33944 | 0.011 | 0.0082 |
| Our DFT code | r2scan+rvv10 | 500 | Na8Li8Cu10In10P12 | 18.377 | 50 | −145069.33939 | −0.003 | 0.0079 |
| Our DFT code | r2scan+rvv10 | 500 | Na8Li8Cu10In10P12 | 18.601 | 50 | −145067.54028 | 0.005 | 0.0099 |
| Our DFT code | r2scan+rvv10 | 500 | Na8Li8Cu10In10P12 | 18.618 | 50 | −145066.93667 | 0.094 | 0.0021 |
| Our DFT code | r2scan+rvv10 | 500 | Na8Li8Cu10In10P12 | 18.656 | 50 | −145066.94295 | 0.011 | 0.0029 |
